# Thermal expansion and heat capacity: Cs16ScGaFeCoH28, polymorph S199

The nominal charges in Cs16ScGaFeCoH28 are Cs +1, Sc +3, Ga +3, Fe +3, Co +3 and H -1.

Thermal expansion and heat capacity of polymorph S199, from harmonic phonons in the learned potential
| T (K) | Heat capacity at a fixed cell (J/(K mol of atoms)) | Vibrational entropy (J/(K mol of atoms)) |
| --- | --- | --- |
| 50 | 7.90 | 7.65 |
| 100 | 10.21 | 13.95 |
| 150 | 11.85 | 18.40 |
| 200 | 13.44 | 22.03 |
| 250 | 14.88 | 25.18 |
| 300 | 16.15 | 28.01 |
| 350 | 17.24 | 30.59 |
| 400 | 18.17 | 32.95 |
| 450 | 18.96 | 35.14 |
| 500 | 19.65 | 37.17 |
| 600 | 20.74 | 40.86 |
| 700 | 21.55 | 44.12 |
| 800 | 22.17 | 47.04 |
| 900 | 22.64 | 49.68 |
| 1000 | 23.01 | 52.08 |

Limits and warnings
Polymorph S199's thermal expansion couldn't be calculated. To first order, warming to 300 K would strain it by 1.0% in the mean and 10.8% along one direction, and that theory is used only up to 1.7% and 3%. On the 8×8×6 mesh that gives the expansion, which can miss softer modes between its points, its lowest interpolated branch reaches 0.06i THz, and so soft a branch can make the strains from warming far too large.
With the force constants interpolated between the supercell's own wave vectors, S199 has imaginary modes down to 0.09i THz, which are left out of any sum that meets them. At q = (1/5, −1/5, −1/5) in the conventional cell's reciprocal axes, interpolation gives 0.09i THz, and a supercell that holds that wave vector gives 0.17 THz. So that mode is an artefact of the interpolation.
The potential has no spins, so magnetic order, its heat capacity and its coupling to the lattice are left out.
In S199 40% of the rms force at 100 K isn't harmonic, so its values at that temperature and above are rough.
No separate long-range electric term is added to the phonons, so the splitting of longitudinal from transverse optical modes is missing at Γ and rough near it.
Values above room temperature assume that the phase survives.

Wall time and hardware
The relaxation and the phonons at rest, under strain and at each volume, with their tests, in the learned potential, for S199 (48 atoms in the cell): 71 s on one H100 and 20 CPU cores, both shared with up to five other calculations.
